# Excerpts of the magnetic runs: SrMnAg2I8 (part 2 of 3)

These runs are our DFT code's, and start from VASP's structure. Unless another functional is named they are based on r²SCAN, with a Hubbard U where the polymorph has one.

The nominal charges in SrMnAg2I8 are Sr +2, Mn +4, Ag +1 and I -1.

Occupation-matrix control in r²SCAN+U, polymorph S11, Mn with 3 electrons: 12 of 12 starts converged, and the lowest 10 end within 1 meV an ion of each other
above lowest (eV an ion)  gap (eV)  moments (μB)
0.0000                    1.05      Mn |m| 4.60 to 4.62

Our DFT code, U-ramping in r²SCAN+U, polymorph S11 (some columns)
ramp step   1: up U = 0.0000 eV  F+E_penalty+E_count = -331601.45212417 eV  (n_scf = 27, accepted)
ramp step   2: up U = 0.2500 eV  F+E_penalty+E_count = -331601.29670669 eV  (n_scf = 11, accepted)
ramp step   3: up U = 0.5000 eV  F+E_penalty+E_count = -331601.14510615 eV  (n_scf = 11, accepted)
ramp step   4: up U = 1.0000 eV  F+E_penalty+E_count = -331600.85306548 eV  (n_scf = 12, accepted)
ramp step   5: up U = 1.5000 eV  F+E_penalty+E_count = -331600.57543197 eV  (n_scf = 12, accepted)
ramp step   6: up U = 2.2500 eV  F+E_penalty+E_count = -331600.18477107 eV  (n_scf = 12, accepted)
ramp step   7: up U = 2.5300 eV  F+E_penalty+E_count = -331600.04653014 eV  (n_scf = 11, accepted)

The routes to the ground state at that U, polymorph S11. Each is named for its start, which the run is free to leave. The fillings tried have the nominal charge's count of electrons, or one within an electron of it. Where none of them beat the state that the search began with, an element's lowest filling is that state's
route                          E (eV)         gap (eV)  moments (μB)
lowest of all                  -331600.04653  1.051     Mn +4.62,+4.61,+4.61,+4.61
each element's lowest filling  -331600.04652  1.051     Mn +4.62,+4.61,+4.61,+4.60
Our code's search              -331600.04653  1.051     Mn +4.62,+4.61,+4.61,+4.61
U-ramping                      -331600.04653  1.051     Mn +4.62,+4.61,+4.61,+4.61

The state that goes on, after relaxation of the cell and atoms in r²SCAN+U+D4, polymorph S11
state      atoms  volume (Å³ an atom)  space group  E (eV)         gap (eV)  moments (μB)
filling 1  48     36.798               P1           -331606.06644  1.033     Mn +4.64,+4.63,+4.63,+4.63

The primitive cell to which the supercells and wavevectors below refer, and its spins, polymorph S11
a =   4.5005   0.0052  -0.0051  (Å; length 4.501)
b =  -0.0957  11.3390  -0.0066  (Å; length 11.339)
c =  -0.1534  -5.2666  34.6152  (Å; length 35.014)
element  fractional position   moment (μB)
Mn       0.1364 0.0041 0.7458  +4.64
Mn       0.6538 0.1183 0.8459  +4.63
Mn       0.1563 0.5100 0.2459  +4.63
Mn       0.6586 0.6221 0.3452  +4.63

Collinear spin orders in r²SCAN+U, polymorph S11: the lowest 14 of 33, each against parallel spins in its own supercell (rows of the matrix on the primitive cell)
supercell    spins     above parallel (meV a primitive cell)  gap (eV)
100/011/002  uuuudddd  -0.141                                 1.04
100/011/002  uuuudduu  -0.062                                 1.04
101/010/002  uuuudddd  0.393                                  1.04
101/010/002  uuuddddu  0.792                                  1.04
101/010/002  uduududd  1.084                                  1.04
101/010/002  ududdudu  1.484                                  1.04
101/011/002  uuuudddd  1.553                                  1.04
101/011/002  uuuddddu  1.948                                  1.04
101/010/002  uuuuddud  1.986                                  1.04
101/011/002  uduududd  2.230                                  1.04
101/011/002  ududdudu  2.624                                  1.04
101/010/002  uduuduud  2.677                                  1.04
101/011/002  uuuuddud  2.854                                  1.04
100/011/002  uuuuuddd  2.861                                  1.04

The order that is called the lowest from here on, polymorph S11
uuuudddd in 100/011/002

Heisenberg fit, E = −Σ J s·s′ over pairs of unit spins within 13.5 Å, polymorph S11: 33 orders, rms energy 6.126 meV, rms miss of an order that is left out 0.103 meV
pair   distance (Å)  pairs a cell  J (meV)         error (meV)
Mn–Mn  4.16–4.18     3             1.377           0.167
Mn–Mn  4.23–4.23     1             1.539           0.168
Mn–Mn  4.50–4.50     4             -0.559          0.005
Mn–Mn  7.58–7.63     3             0.190           0.163
Mn–Mn  7.67–7.67     1             not determined
Mn–Mn  9.00–9.00     4             not determined
Mn–Mn  11.33–11.37   7             0.064           0.005
Mn–Mn  11.38–11.38   1             0.026           0.022
Mn–Mn  11.75–11.77   2             not determined
Mn–Mn  11.81–11.84   2             not determined
Mn–Mn  12.17–12.17   4             not determined
Mn–Mn  12.23–12.23   4             not determined
Mn–Mn  12.75–12.79   3             -0.018          0.029
Mn–Mn  12.80–12.80   1             -0.043          0.031
Mn–Mn  12.95–12.99   2             -0.026          0.031
Mn–Mn  13.06–13.08   2             -0.035          0.029

Our DFT code, HSE06, polymorph S11, the lowest order, run in supercell 100/011/002
Crystal: 96 atoms, lattice volume = 3532.617 Å³
Magnetization: 0.0000 μB (796.0000 up, 796.0000 down)
Absolute magnetization: 40.2352 μB (∫|ρ↑−ρ↓|, with the PAW one-centre terms)
E sigma→0 (E₀):  -662257.909552 eV

Our DFT code, HSE06, polymorph S11, a rival (uuuudduu in 100/011/002), run in supercell 100/011/002
Crystal: 96 atoms, lattice volume = 3532.617 Å³
Magnetization: 20.0000 μB (806.0000 up, 786.0000 down)
Absolute magnetization: 40.2457 μB (∫|ρ↑−ρ↓|, with the PAW one-centre terms)
E sigma→0 (E₀):  -662257.909464 eV

That rival above the lowest order, polymorph S11. It is the closest among the orders that fit one supercell with the lowest, kept their moments before the hybrid and differ from it in the fitted pairs' alignments. The hybrid's difference is rounded to a hundredth of a meV
functional  meV a primitive cell
r²SCAN+U    0.079
HSE06       0.040

Classical Monte Carlo on the fitted couplings, without anisotropy, polymorph S11. Those that aren't determined keep the damped fit's own values. The order parameter m is the root of the spins' share in their strongest wavevector, and the other columns are the largest cell's. χ is from the net moment's mean square with nothing subtracted, so in a cell with a net moment it grows with the cell
T (K)  m, 576 spins  m, 1152 spins  m, 4160 spins  C (k_B a spin)  χ (μB/T a spin)  net moment / saturation  wavevector
0.391  0.621         0.524          0.368          1.13            130              0.045                    0.308 0 0.75
0.519  0.499         0.515          0.398          1.02            44.7             0.031                    0.308 0 0
0.689  0.512         0.572          0.395          1.11            98.4             0.054                    0.308 0 0.5
0.914  0.463         0.536          0.380          0.94            42.2             0.041                    0.308 0 0.75
1.21   0.471         0.478          0.350          0.99            22               0.034                    0.308 0 0.75
1.61   0.403         0.388          0.252          1.51            11.3             0.028                    0.308 0 0
2      0.265         0.202          0.130          1.27            8.64             0.027                    0.308 0 0.25
2.64   0.210         0.158          0.094          1.03            5.68             0.025                    0.308 0.9 0.25
3.51   0.191         0.144          0.080          0.65            3.24             0.022                    0.269 0.9 0.75

Peaks in that Monte Carlo, polymorph S11
spins  peak of m's variance (K)  maximum of smoothed C (K)  its height (k_B a spin)
576    1.03                      1.73                       1.36
1152   1.5                       1.5                        1.42
4160   1.17                      1.61                       1.42
peak of m's variance for 8 sets of couplings drawn from the fit's errors, each cooled through half as many temperatures, 576 spins (K): 1.43, 0.89, 0.5, 0.52, 1.03, 0.6, 1.39, 0.5
their standard deviation (K): 0.39
m at the lowest temperature (0.391 K), from the smallest cell to the largest: 0.621, 0.524, 0.368
the largest cell's strongest wavevector at the 16 temperatures below the peak: 0.308 0 0 at 8; 0.308 0 0.75 at 4; 0.308 0 0.25 at 2; 0.308 0 0.5 at 2
its highest m there: 0.398, too low to establish an order with one wavevector

The lowest order after its own relaxation in r²SCAN+U+D4, polymorph S11. A supercell has its own k-mesh, so this energy doesn't compare with the primitive cell's
state         atoms  volume (Å³ an atom)  space group  E (eV)         gap (eV)  moments (μB)
lowest order  96     36.798               P1           -663212.13134  1.034     Mn +4.64,+4.63,+4.63,+4.63,-4.64,-4.63,-4.63,-4.63



Our DFT code, the lowest of the runs with spin–orbit coupling, polymorph S11. Fully relativistic potentials give this energy a zero of its own
Magnetization: |M| = 0.0000 μB,  M = (+0.0000, -0.0000, +0.0000) μB
E sigma→0 (E₀):  -662265.135357 eV
--- Hubbard shell moments (per corrected site; Tr N in electrons; μ in μ_B) ---
  shell 0 (Mn): Tr N=5.2334  μ_S=(-1.1302, +4.3573, +1.5119)  μ_L=(-0.0044, +0.0170, +0.0069)  μ=(-1.1346, +4.3743, +1.5188)
  shell 1 (Mn): Tr N=5.2355  μ_S=(-1.1293, +4.3539, +1.5107)  μ_L=(-0.0050, +0.0175, +0.0065)  μ=(-1.1343, +4.3713, +1.5172)
  shell 2 (Mn): Tr N=5.2362  μ_S=(-1.1292, +4.3535, +1.5106)  μ_L=(-0.0041, +0.0174, +0.0065)  μ=(-1.1333, +4.3709, +1.5171)
  shell 3 (Mn): Tr N=5.2364  μ_S=(-1.1291, +4.3532, +1.5105)  μ_L=(-0.0050, +0.0176, +0.0065)  μ=(-1.1341, +4.3708, +1.5170)
  shell 4 (Mn): Tr N=5.2334  μ_S=(+1.1302, -4.3573, -1.5119)  μ_L=(+0.0044, -0.0170, -0.0069)  μ=(+1.1346, -4.3743, -1.5188)
  (the other shells' lines are left out)



Our DFT code, high-frequency dielectric tensor by linear response in HSE06, polymorph S11, and the hybrid's share of exact exchange
  4.401   -0.031    0.069
 -0.031    4.013    0.670
  0.069    0.670    7.212
3 / trace = 3 / 15.626 = 0.192
Our DFT code warned that the k-mesh looks too coarse for this response.

On the structure relaxed in r2SCAN+EpsX+D4, polymorph S11 (96 atoms, P1, 36.525 Å³ an atom). The gaps are between the points of a coarse k-mesh, and so are upper limits
method and order                E (eV)         gap (eV)  net moment (μB)  moments (μB)
r2SCAN+EpsX+D4, lowest order    -663214.01568  2.282     0.0              Mn +4.63,+4.62,+4.62,+4.61,-4.63,-4.62,-4.62,-4.61
r2SCAN+EpsX+D4, parallel spins  -663214.01551  2.251     40.0             Mn +4.63,+4.62,+4.62,+4.61,+4.63,+4.62,+4.62,+4.61
HSE06+D4, lowest order          -662288.84384  1.759     0.0              Mn +4.60,+4.59,+4.59,+4.59,-4.60,-4.59,-4.59,-4.59

The lowest order's own cell after that relaxation, and its moments over 0.3 μB, polymorph S11
a =  -4.4810  -0.0030   0.0002  (Å; length 4.481)
b =  -0.2016  22.7106   0.0334  (Å; length 22.712)
c =   0.2135  -6.1526 -34.4647  (Å; length 35.010)
element  fractional position   moment (μB)
Mn       0.8613 0.6276 0.2539  +4.63
Mn       0.3436 0.6361 0.1541  +4.62
Mn       0.8397 0.1315 0.7539  +4.62
Mn       0.3369 0.1389 0.6548  +4.61
Mn       0.8613 0.1276 0.2539  -4.63
Mn       0.3436 0.1361 0.1541  -4.62
Mn       0.8397 0.6315 0.7539  -4.62
Mn       0.3369 0.6389 0.6548  -4.61

Starting structure, polymorph S14, as r²SCAN+rVV10 relaxed it
atoms  volume (Å³ an atom)
48     35.947

Our DFT code, linear response in r²SCAN+U, polymorph S14, in a first state, with U in = Mn 4.0 eV, cell repeated 2×1×1
Crystal: 96 atoms, lattice volume = 3450.906 Å³
Mn (atom 0 and its equivalents): n₀ = 5.2070, χ₀ = -0.0627 eV⁻¹, χ = -0.0541 eV⁻¹, U = 2.533 eV
Mn (atom 1 and its equivalents): n₀ = 5.2070, χ₀ = -0.0627 eV⁻¹, χ = -0.0541 eV⁻¹, U = 2.535 eV
Mn (atom 2 and its equivalents): n₀ = 5.2043, χ₀ = -0.0618 eV⁻¹, χ = -0.0535 eV⁻¹, U = 2.504 eV
Mn (atom 3 and its equivalents): n₀ = 5.2071, χ₀ = -0.0627 eV⁻¹, χ = -0.0541 eV⁻¹, U = 2.537 eV

Our DFT code, linear response in r²SCAN+U, polymorph S14, in the lowest state of the search below, with U in = Mn 2.53 eV, cell repeated 2×1×1
Crystal: 96 atoms, lattice volume = 3450.906 Å³
Mn (atom 0 and its equivalents): n₀ = 5.2454, χ₀ = -0.0796 eV⁻¹, χ = -0.0654 eV⁻¹, U = 2.732 eV
Mn (atom 1 and its equivalents): n₀ = 5.2454, χ₀ = -0.0796 eV⁻¹, χ = -0.0654 eV⁻¹, U = 2.734 eV
Mn (atom 2 and its equivalents): n₀ = 5.2423, χ₀ = -0.0785 eV⁻¹, χ = -0.0647 eV⁻¹, U = 2.704 eV
Mn (atom 3 and its equivalents): n₀ = 5.2454, χ₀ = -0.0795 eV⁻¹, χ = -0.0653 eV⁻¹, U = 2.735 eV

U by element, polymorph S14. The U used comes from the state before the last search, as the mean over that element's sites, and the last column is how far it moves when recalculated in that search's lowest state
element  U used (eV)  from             change (eV)
Mn       2.53         linear response  0.2

Occupation-matrix control in r²SCAN+U, polymorph S14, Mn with 3 electrons: 12 of 12 starts converged, and the lowest 10 end within 1 meV an ion of each other
above lowest (eV an ion)  gap (eV)  moments (μB)
0.0000                    0.97      Mn |m| 4.61 to 4.62

Our DFT code, U-ramping in r²SCAN+U, polymorph S14 (some columns)
ramp step   1: up U = 0.0000 eV  F+E_penalty+E_count = -331601.41078745 eV  (n_scf = 26, accepted)
ramp step   2: up U = 0.2500 eV  F+E_penalty+E_count = -331601.25534763 eV  (n_scf = 11, accepted)
ramp step   3: up U = 0.5000 eV  F+E_penalty+E_count = -331601.10371270 eV  (n_scf = 11, accepted)
ramp step   4: up U = 1.0000 eV  F+E_penalty+E_count = -331600.81157091 eV  (n_scf = 12, accepted)
ramp step   5: up U = 1.5000 eV  F+E_penalty+E_count = -331600.53379956 eV  (n_scf = 12, accepted)
ramp step   6: up U = 2.2500 eV  F+E_penalty+E_count = -331600.14287900 eV  (n_scf = 12, accepted)
ramp step   7: up U = 2.5300 eV  F+E_penalty+E_count = -331600.00452879 eV  (n_scf = 11, accepted)

The routes to the ground state at that U, polymorph S14. Each is named for its start, which the run is free to leave. The fillings tried have the nominal charge's count of electrons, or one within an electron of it. Where none of them beat the state that the search began with, an element's lowest filling is that state's
route                          E (eV)         gap (eV)  moments (μB)
lowest of all                  -331600.00453  0.973     Mn +4.61,+4.61,+4.62,+4.61
each element's lowest filling  -331600.00453  0.973     Mn +4.61,+4.61,+4.62,+4.61
Our code's search              -331600.00453  0.973     Mn +4.61,+4.61,+4.62,+4.61
U-ramping                      -331600.00453  0.973     Mn +4.61,+4.61,+4.62,+4.61

The state that goes on, after relaxation of the cell and atoms in r²SCAN+U+D4, polymorph S14
state      atoms  volume (Å³ an atom)  space group  E (eV)         gap (eV)  moments (μB)
filling 1  48     36.699               P1           -331605.98823  1.056     Mn +4.63,+4.63,+4.64,+4.63

The primitive cell to which the supercells and wavevectors below refer, and its spins, polymorph S14
a =   4.5035   0.0009  -0.0006  (Å; length 4.504)
b =   0.0465  17.5626  -0.0167  (Å; length 17.563)
c =   0.2106   3.3582  22.2687  (Å; length 22.521)
element  fractional position   moment (μB)
Mn       0.7835 0.5115 0.6277  +4.63
Mn       0.2815 0.7103 0.6325  +4.63
Mn       0.8217 0.4794 0.1177  +4.64
Mn       0.3036 0.6793 0.1293  +4.63

Collinear spin orders in r²SCAN+U, polymorph S14: the lowest 14 of 28, each against parallel spins in its own supercell (rows of the matrix on the primitive cell)
supercell    spins     above parallel (meV a primitive cell)  gap (eV)
100/010/001  uudd      -0.134                                 1.06
100/010/002  uudddduu  -0.045                                 1.06
100/010/002  uuuudddd  -0.045                                 1.06
101/010/002  udddduuu  0.804                                  1.08
101/010/002  uduududd  0.805                                  1.08
101/010/002  udduduud  0.855                                  1.09
101/010/002  ududdudu  0.872                                  1.08
101/010/002  uudddduu  0.906                                  1.08
110/020/001  udduduud  0.909                                  1.09
101/010/002  uuuudddd  0.924                                  1.08
101/010/002  uuuddddu  0.970                                  1.08
101/010/002  uududdud  0.978                                  1.08
110/020/001  ududdudu  1.008                                  1.09
110/020/001  uudddduu  1.090                                  1.09

The order that is called the lowest from here on, polymorph S14
uudd in 100/010/001

Heisenberg fit, E = −Σ J s·s′ over pairs of unit spins within 13.5 Å, polymorph S14: 28 orders, rms energy 6.141 meV, rms miss of an order that is left out 0.109 meV
pair   distance (Å)  pairs a cell  J (meV)         error (meV)
Mn–Mn  4.17–4.25     4             1.537           0.042
Mn–Mn  4.50–4.50     4             -0.643          0.004
Mn–Mn  7.57–7.70     4             not determined
Mn–Mn  9.01–9.01     4             not determined
Mn–Mn  10.97–11.12   2             not determined
Mn–Mn  11.25–11.43   5             -0.005          0.006
Mn–Mn  11.58–11.75   3             not determined
Mn–Mn  11.79–11.96   5             not determined
Mn–Mn  12.08–12.26   2             not determined
Mn–Mn  12.28–12.45   5             -0.002          0.005
Mn–Mn  12.84–13.02   2             not determined
Mn–Mn  13.04–13.12   4             -0.001          0.007

Our DFT code, HSE06, polymorph S14, the lowest order, run in supercell 100/010/002
Crystal: 96 atoms, lattice volume = 3523.139 Å³
Magnetization: 0.0000 μB (796.0000 up, 796.0000 down)
Absolute magnetization: 40.2445 μB (∫|ρ↑−ρ↓|, with the PAW one-centre terms)
E sigma→0 (E₀):  -662257.667465 eV

Our DFT code, HSE06, polymorph S14, a rival (uudddduu in 100/010/002), run in supercell 100/010/002
Crystal: 96 atoms, lattice volume = 3523.139 Å³
Magnetization: 0.0000 μB (796.0000 up, 796.0000 down)
Absolute magnetization: 40.2529 μB (∫|ρ↑−ρ↓|, with the PAW one-centre terms)
E sigma→0 (E₀):  -662257.667361 eV

That rival above the lowest order, polymorph S14. It is the closest among the orders that fit one supercell with the lowest, kept their moments before the hybrid and differ from it in the fitted pairs' alignments. The hybrid's difference is rounded to a hundredth of a meV
functional  meV a primitive cell
r²SCAN+U    0.089
HSE06       0.050

Classical Monte Carlo on the fitted couplings, without anisotropy, polymorph S14. Those that aren't determined keep the damped fit's own values. The order parameter m is the root of the spins' share in their strongest wavevector, and the other columns are the largest cell's. χ is from the net moment's mean square with nothing subtracted, so in a cell with a net moment it grows with the cell
T (K)  m, 384 spins  m, 1152 spins  m, 3744 spins  C (k_B a spin)  χ (μB/T a spin)  net moment / saturation  wavevector
0.342  0.537         0.441          0.280          1.01            1.45             0.005                    0.308 0.667 0
0.453  0.429         0.445          0.266          1.10            1.54             0.006                    0.308 0.167 0
0.602  0.359         0.364          0.195          1.48            1.42             0.006                    0.308 0.167 0
0.798  0.354         0.295          0.154          1.12            1.64             0.008                    0.308 0 0.167
1.06   0.306         0.231          0.128          1.29            2.06             0.010                    0.308 0.167 0.333
1.41   0.278         0.194          0.113          0.99            2.23             0.012                    0.269 0.167 0.167

Peaks in that Monte Carlo, polymorph S14
spins  peak of m's variance (K)  maximum of smoothed C (K)  its height (k_B a spin)
384    0.73                      0.987                      1.22
1152   0.45                      1.06                       1.35
3744   0.45                      0.646                      1.32
peak of m's variance for 8 sets of couplings drawn from the fit's errors, each cooled through half as many temperatures, 384 spins (K): 0.4, 0.39, 0.9, 0.88, 0.8, 0.53, 0.4, 0.82
their standard deviation (K): 0.23
m at the lowest temperature (0.342 K), from the smallest cell to the largest: 0.537, 0.441, 0.280
the largest cell's strongest wavevector at the 4 temperatures below the peak: 0.308 0.167 0 at 2; 0.308 0.667 0 at 1; 0.308 0.833 0 at 1
its highest m there: 0.298, too low to establish an order with one wavevector

The lowest order after its own relaxation in r²SCAN+U+D4, polymorph S14
state         atoms  volume (Å³ an atom)  space group  E (eV)         gap (eV)  moments (μB)
lowest order  48     36.699               P1           -331605.98832  1.059     Mn +4.63,+4.63,-4.64,-4.63



Our DFT code, the lowest of the runs with spin–orbit coupling, polymorph S14. Fully relativistic potentials give this energy a zero of its own
Magnetization: |M| = 0.0004 μB,  M = (-0.0004, -0.0001, +0.0001) μB
E sigma→0 (E₀):  -331132.470350 eV
--- Hubbard shell moments (per corrected site; Tr N in electrons; μ in μ_B) ---
  shell 0 (Mn): Tr N=5.2355  μ_S=(+0.0697, +2.2672, +4.1676)  μ_L=(-0.0003, +0.0096, +0.0166)  μ=(+0.0694, +2.2768, +4.1842)
  shell 1 (Mn): Tr N=5.2358  μ_S=(+0.0698, +2.2671, +4.1674)  μ_L=(+0.0008, +0.0097, +0.0165)  μ=(+0.0706, +2.2768, +4.1839)
  shell 2 (Mn): Tr N=5.2323  μ_S=(-0.0698, -2.2693, -4.1716)  μ_L=(+0.0001, -0.0095, -0.0161)  μ=(-0.0697, -2.2788, -4.1877)
  shell 3 (Mn): Tr N=5.2350  μ_S=(-0.0698, -2.2674, -4.1681)  μ_L=(-0.0008, -0.0094, -0.0165)  μ=(-0.0706, -2.2769, -4.1846)



Our DFT code, high-frequency dielectric tensor by linear response in HSE06, polymorph S14, and the hybrid's share of exact exchange
  4.404    0.015    0.031
  0.015    6.617    0.137
  0.031    0.137    4.097
3 / trace = 3 / 15.118 = 0.198
Our DFT code warned that the k-mesh looks too coarse for this response.

On the structure relaxed in r2SCAN+EpsX+D4, polymorph S14 (48 atoms, P1, 36.394 Å³ an atom). The gaps are between the points of a coarse k-mesh, and so are upper limits
method and order                E (eV)         gap (eV)  net moment (μB)  moments (μB)
r2SCAN+EpsX+D4, lowest order    -331606.94372  2.333     0.0              Mn +4.62,+4.62,-4.63,-4.62
r2SCAN+EpsX+D4, parallel spins  -331606.94363  2.32      20.0             Mn +4.62,+4.62,+4.63,+4.62
HSE06+D4, lowest order          -331144.35944  1.767     0.0              Mn +4.59,+4.59,-4.60,-4.59

The lowest order's own cell after that relaxation, and its moments over 0.3 μB, polymorph S14
a =   4.4859   0.0014   0.0013  (Å; length 4.486)
b =   0.0483  17.4986   0.0191  (Å; length 17.499)
c =   0.2197   3.3912  22.2589  (Å; length 22.517)
element  fractional position   moment (μB)
Mn       0.7789 0.5110 0.6271  +4.62
Mn       0.2788 0.7096 0.6332  +4.62
Mn       0.8216 0.4802 0.1168  -4.63
Mn       0.3021 0.6794 0.1293  -4.62

Starting structure, polymorph S15, as r²SCAN+rVV10 relaxed it
atoms  volume (Å³ an atom)
48     36.029

Our DFT code, linear response in r²SCAN+U, polymorph S15, in a first state, with U in = Mn 4.0 eV, cell repeated 2×1×1
Crystal: 96 atoms, lattice volume = 3458.816 Å³
Mn (atom 0 and its equivalents): n₀ = 5.2063, χ₀ = -0.0627 eV⁻¹, χ = -0.0541 eV⁻¹, U = 2.530 eV
Mn (atom 1 and its equivalents): n₀ = 5.2068, χ₀ = -0.0636 eV⁻¹, χ = -0.0547 eV⁻¹, U = 2.567 eV
Mn (atom 2 and its equivalents): n₀ = 5.2032, χ₀ = -0.0616 eV⁻¹, χ = -0.0534 eV⁻¹, U = 2.500 eV
Mn (atom 3 and its equivalents): n₀ = 5.2064, χ₀ = -0.0627 eV⁻¹, χ = -0.0541 eV⁻¹, U = 2.539 eV

Our DFT code, linear response in r²SCAN+U, polymorph S15, in the lowest state of the search below, with U in = Mn 2.53 eV, cell repeated 2×1×1
Crystal: 96 atoms, lattice volume = 3458.816 Å³
Mn (atom 0 and its equivalents): n₀ = 5.2447, χ₀ = -0.0797 eV⁻¹, χ = -0.0654 eV⁻¹, U = 2.731 eV
Mn (atom 1 and its equivalents): n₀ = 5.2454, χ₀ = -0.0811 eV⁻¹, χ = -0.0662 eV⁻¹, U = 2.769 eV
Mn (atom 2 and its equivalents): n₀ = 5.2411, χ₀ = -0.0784 eV⁻¹, χ = -0.0647 eV⁻¹, U = 2.702 eV
Mn (atom 3 and its equivalents): n₀ = 5.2447, χ₀ = -0.0796 eV⁻¹, χ = -0.0654 eV⁻¹, U = 2.739 eV

U by element, polymorph S15. The U used comes from the state before the last search, as the mean over that element's sites, and the last column is how far it moves when recalculated in that search's lowest state
element  U used (eV)  from             change (eV)
Mn       2.53         linear response  0.21

Occupation-matrix control in r²SCAN+U, polymorph S15, Mn with 3 electrons: 12 of 12 starts converged, and the lowest 10 end within 1 meV an ion of each other
above lowest (eV an ion)  gap (eV)  moments (μB)
0.0000                    0.96      Mn |m| 4.60 to 4.62

Our DFT code, U-ramping in r²SCAN+U, polymorph S15 (some columns)
ramp step   1: up U = 0.0000 eV  F+E_penalty+E_count = -331601.43589239 eV  (n_scf = 28, accepted)
ramp step   2: up U = 0.2500 eV  F+E_penalty+E_count = -331601.27999890 eV  (n_scf = 11, accepted)
ramp step   3: up U = 0.5000 eV  F+E_penalty+E_count = -331601.12795467 eV  (n_scf = 11, accepted)
ramp step   4: up U = 1.0000 eV  F+E_penalty+E_count = -331600.83511622 eV  (n_scf = 12, accepted)
ramp step   5: up U = 1.5000 eV  F+E_penalty+E_count = -331600.55679315 eV  (n_scf = 12, accepted)
ramp step   6: up U = 2.2500 eV  F+E_penalty+E_count = -331600.16527444 eV  (n_scf = 12, accepted)
ramp step   7: up U = 2.5300 eV  F+E_penalty+E_count = -331600.02676124 eV  (n_scf = 11, accepted)

The routes to the ground state at that U, polymorph S15. Each is named for its start, which the run is free to leave. The fillings tried have the nominal charge's count of electrons, or one within an electron of it. Where none of them beat the state that the search began with, an element's lowest filling is that state's
route                          E (eV)         gap (eV)  moments (μB)
lowest of all                  -331600.02676  0.963     Mn +4.60,+4.60,+4.62,+4.61
each element's lowest filling  -331600.02675  0.964     Mn +4.60,+4.60,+4.62,+4.61
Our code's search              -331600.02676  0.963     Mn +4.60,+4.60,+4.62,+4.61
U-ramping                      -331600.02676  0.963     Mn +4.60,+4.60,+4.62,+4.61

The state that goes on, after relaxation of the cell and atoms in r²SCAN+U+D4, polymorph S15
state      atoms  volume (Å³ an atom)  space group  E (eV)         gap (eV)  moments (μB)
filling 1  48     36.698               P1           -331605.96362  0.99      Mn +4.62,+4.62,+4.64,+4.63

The primitive cell to which the supercells and wavevectors below refer, and its spins, polymorph S15
a =   4.5034   0.0012  -0.0054  (Å; length 4.503)
b =   0.0477  17.5628  -0.0430  (Å; length 17.563)
c =   0.3793   3.3995  22.2632  (Å; length 22.524)
element  fractional position   moment (μB)
Mn       0.7829 0.5129 0.6262  +4.62
Mn       0.2849 0.7108 0.6270  +4.62
Mn       0.8287 0.4843 0.1167  +4.64
Mn       0.3093 0.6843 0.1292  +4.63

Collinear spin orders in r²SCAN+U, polymorph S15: the lowest 14 of 28, each against parallel spins in its own supercell (rows of the matrix on the primitive cell)
supercell    spins     above parallel (meV a primitive cell)  gap (eV)
101/010/002  udddduuu  -0.204                                 1.02
101/010/002  udduduud  -0.193                                 1.02
101/010/002  uduududd  -0.189                                 1.02
110/020/001  udduduud  -0.155                                 1.03
100/010/001  uudd      -0.147                                 1.00
110/020/001  udddduuu  -0.056                                 1.03
110/020/001  ududdudu  -0.041                                 1.03
101/010/002  uududdud  0.035                                  1.02
101/010/002  uuuddddu  0.042                                  1.02
110/020/001  uudddduu  0.210                                  1.03
110/020/001  uuuddddu  0.219                                  1.03
110/020/001  uududdud  0.264                                  1.03
110/020/001  uuuudddd  0.315                                  1.03
100/010/002  uuduuudd  2.922                                  1.00

The order that is called the lowest from here on, polymorph S15
udddduuu in 101/010/002

Heisenberg fit, E = −Σ J s·s′ over pairs of unit spins within 13.5 Å, polymorph S15: 28 orders, rms energy 6.276 meV, rms miss of an order that is left out 0.160 meV
pair   distance (Å)  pairs a cell  J (meV)         error (meV)
Mn–Mn  4.13–4.26     4             1.523           0.044
Mn–Mn  4.50–4.50     4             -0.753          0.007
Mn–Mn  7.57–7.70     4             not determined
Mn–Mn  9.01–9.01     4             not determined
Mn–Mn  10.99–10.99   1             not determined
Mn–Mn  11.25–11.39   5             not determined
Mn–Mn  11.46–11.56   2             not determined
Mn–Mn  11.73–11.88   5             not determined
Mn–Mn  12.02–12.18   4             not determined
Mn–Mn  12.23–12.41   5             -0.001          0.007
Mn–Mn  12.86–13.01   4             not determined
Mn–Mn  13.06–13.23   2             not determined

Our DFT code, HSE06, polymorph S15, the lowest order, run in supercell 101/010/002
Crystal: 96 atoms, lattice volume = 3523.044 Å³
Magnetization: 0.0000 μB (796.0000 up, 796.0000 down)
Absolute magnetization: 39.6016 μB (∫|ρ↑−ρ↓|, with the PAW one-centre terms)
E sigma→0 (E₀):  -662257.894647 eV

Our DFT code, HSE06, polymorph S15, a rival (udduduud in 101/010/002), run in supercell 101/010/002
Crystal: 96 atoms, lattice volume = 3523.044 Å³
Magnetization: 0.0000 μB (796.0000 up, 796.0000 down)
Absolute magnetization: 39.6068 μB (∫|ρ↑−ρ↓|, with the PAW one-centre terms)
E sigma→0 (E₀):  -662257.894229 eV

That rival above the lowest order, polymorph S15. It is the closest among the orders that fit one supercell with the lowest, kept their moments before the hybrid and differ from it in the fitted pairs' alignments. The hybrid's difference is rounded to a hundredth of a meV
functional  meV a primitive cell
r²SCAN+U    0.011
HSE06       0.210



The lowest order after its own relaxation in r²SCAN+U+D4, polymorph S15. A supercell has its own k-mesh, so this energy doesn't compare with the primitive cell's
state         atoms  volume (Å³ an atom)  space group  E (eV)         gap (eV)  moments (μB)
lowest order  96     36.655               P1           -663212.16839  1.005     Mn +4.62,-4.62,-4.64,-4.63,-4.62,+4.62,+4.64,+4.63



Our DFT code, the lowest of the runs with spin–orbit coupling, polymorph S15. Fully relativistic potentials give this energy a zero of its own
Magnetization: |M| = 0.0000 μB,  M = (+0.0000, -0.0000, -0.0000) μB
E sigma→0 (E₀):  -662265.115616 eV
--- Hubbard shell moments (per corrected site; Tr N in electrons; μ in μ_B) ---
  shell 0 (Mn): Tr N=5.2380  μ_S=(-0.9699, +2.5448, +3.8827)  μ_L=(-0.0046, +0.0102, +0.0161)  μ=(-0.9745, +2.5550, +3.8988)
  shell 1 (Mn): Tr N=5.2386  μ_S=(+0.9692, -2.5432, -3.8803)  μ_L=(+0.0040, -0.0102, -0.0162)  μ=(+0.9732, -2.5534, -3.8965)
  shell 2 (Mn): Tr N=5.2344  μ_S=(+0.9708, -2.5473, -3.8864)  μ_L=(+0.0035, -0.0101, -0.0154)  μ=(+0.9743, -2.5573, -3.9019)
  shell 3 (Mn): Tr N=5.2373  μ_S=(+0.9698, -2.5448, -3.8829)  μ_L=(+0.0030, -0.0099, -0.0157)  μ=(+0.9728, -2.5548, -3.8986)
  shell 4 (Mn): Tr N=5.2380  μ_S=(+0.9699, -2.5448, -3.8827)  μ_L=(+0.0046, -0.0102, -0.0161)  μ=(+0.9745, -2.5550, -3.8988)
  (the other shells' lines are left out)



Our DFT code, high-frequency dielectric tensor by linear response in HSE06, polymorph S15, and the hybrid's share of exact exchange
  4.392   -0.003    0.037
 -0.003    6.552    0.140
  0.037    0.140    4.083
3 / trace = 3 / 15.027 = 0.2
Our DFT code warned that the k-mesh looks too coarse for this response.

On the structure relaxed in r2SCAN+EpsX+D4, polymorph S15 (96 atoms, P1, 36.375 Å³ an atom). The gaps are between the points of a coarse k-mesh, and so are upper limits
method and order                E (eV)         gap (eV)  net moment (μB)  moments (μB)
r2SCAN+EpsX+D4, lowest order    -663214.11347  2.323     0.0              Mn +4.61,-4.61,-4.63,-4.62,-4.61,+4.61,+4.63,+4.62
r2SCAN+EpsX+D4, parallel spins  -663214.10311  2.274     40.0             Mn +4.61,+4.62,+4.63,+4.62,+4.61,+4.62,+4.63,+4.62
HSE06+D4, lowest order          -662288.991    1.774     0.0              Mn +4.58,-4.58,-4.60,-4.59,-4.58,+4.58,+4.60,+4.59
